# A pull to the peak of the stress for S1: Ba4SnW3O14

Its self-consistent runs, the preliminary ones and those for corrections included. Energies and band edges depend on the cutoff and k-points, and different programs and functionals share no zero. A gap that is reported also takes in k-points off these meshes
| Program | Functional | Cutoff (eV) | Cell | Å³/atom | k-points | Energy (eV) | Band edges on its mesh (eV) | Pressure (GPa) | Largest force (eV/Å) |
| --- | --- | --- | --- | --- | --- | --- | --- | --- | --- |
| Our DFT code | r2scan+rvv10 | 500 | Ba4Sn1W3O14 | 15.211 | 12 | −69049.03926 | 8.7697 11.7649 | −0.004 | 0.0035 |
| Our DFT code | r2scan+rvv10 | 500 | Ba4Sn1W3O14 | 15.211 | 44 | −69049.03928 | 8.7681 11.7649 | −0.004 | 0.0034 |
| Our DFT code | r2scan+rvv10 | 500 | Ba4Sn1W3O14 | 15.278 | 17 | −69049.02648 | 8.7206 11.6814 | −0.503 | 0.0018 |
| Our DFT code | r2scan+rvv10 | 500 | Ba4Sn1W3O14 | 15.431 | 17 | −69049.01334 | 8.5449 11.5588 | −1.015 | 0.0013 |
| Our DFT code | r2scan+rvv10 | 500 | Ba4Sn1W3O14 | 15.431 | 17 | −69049.01579 | 8.5759 11.5439 | −1.131 | 0.0005 |
| Our DFT code | r2scan+rvv10 | 500 | Ba4Sn1W3O14 | 15.277 | 17 | −69049.02265 | 8.7418 11.6821 | −0.501 | 0.0021 |
| Our DFT code | r2scan+rvv10 | 500 | Ba4Sn1W3O14 | 15.212 | 17 | −69049.02916 | 8.8153 11.7306 | −0.304 | 0.0003 |
| Our DFT code | r2scan+rvv10 | 500 | Ba4Sn1W3O14 | 15.217 | 17 | −69049.02917 | 8.8070 11.7265 | −0.321 | 0.0015 |
| Our DFT code | r2scan+rvv10 | 500 | Ba4Sn1W3O14 | 15.218 | 17 | −69048.87837 | 8.9947 11.6346 | −0.893 | 0.0005 |
| Our DFT code | r2scan+rvv10 | 500 | Ba4Sn1W3O14 | 15.365 | 17 | −69048.88018 | 8.8011 11.5144 | −1.547 | 0.0010 |
| Our DFT code | r2scan+rvv10 | 500 | Ba4Sn1W3O14 | 15.308 | 17 | −69048.88235 | 8.8782 11.5600 | −1.318 | 0.0009 |
| Our DFT code | r2scan+rvv10 | 500 | Ba4Sn1W3O14 | 15.300 | 17 | −69048.88239 | 8.8897 11.5664 | −1.281 | 0.0010 |
| Our DFT code | r2scan+rvv10 | 500 | Ba4Sn1W3O14 | 15.376 | 17 | −69048.39717 | 8.9769 11.4071 | −1.594 | 0.0030 |
| Our DFT code | r2scan+rvv10 | 500 | Ba4Sn1W3O14 | 15.622 | 17 | −69048.41670 | 8.6692 11.2150 | −2.841 | 0.0065 |
| Our DFT code | r2scan+rvv10 | 500 | Ba4Sn1W3O14 | 15.562 | 17 | −69048.42174 | 8.7519 11.2598 | −2.572 | 0.0053 |
| Our DFT code | r2scan+rvv10 | 500 | Ba4Sn1W3O14 | 15.552 | 17 | −69048.42187 | 8.7675 11.2668 | −2.527 | 0.0092 |
| Our DFT code | r2scan+rvv10 | 500 | Ba4Sn1W3O14 | 15.781 | 17 | −69047.70875 | 8.6497 11.1083 | −2.785 | 0.0095 |
| Our DFT code | r2scan+rvv10 | 500 | Ba4Sn1W3O14 | 15.904 | 17 | −69047.72027 | 8.5288 11.0688 | −3.086 | 0.0054 |
| Our DFT code | r2scan+rvv10 | 500 | Ba4Sn1W3O14 | 16.242 | 17 | −69047.15565 | 8.0501 11.2255 | −0.703 | 0.0084 |
| Our DFT code | r2scan+rvv10 | 500 | Ba4Sn1W3O14 | 16.621 | 17 | −69047.22796 | 7.7066 10.9351 | −1.688 | 0.0086 |
| Our DFT code | r2scan+rvv10 | 500 | Ba4Sn1W3O14 | 16.712 | 17 | −69047.23333 | 7.6274 10.8626 | −1.853 | 0.0124 |
| Our DFT code | r2scan+rvv10 | 500 | Ba4Sn1W3O14 | 16.740 | 17 | −69047.23388 | 7.6025 10.8398 | −1.901 | 0.0054 |
| Our DFT code | r2scan+rvv10 | 500 | Ba4Sn1W3O14 | 15.730 | 17 | −69048.09124 | 8.6365 11.0995 | −3.157 | 0.0103 |
| Our DFT code | r2scan+rvv10 | 500 | Ba4Sn1W3O14 | 15.702 | 17 | −69048.09172 | 8.6702 11.1196 | −3.031 | 0.0071 |
| Our DFT code | r2scan+rvv10 | 500 | Ba4Sn1W3O14 | 16.075 | 17 | −69047.41549 | 8.2268 11.2835 | −1.229 | 0.0044 |
| Our DFT code | r2scan+rvv10 | 500 | Ba4Sn1W3O14 | 16.343 | 17 | −69047.45538 | 7.9251 11.0831 | −1.712 | 0.0035 |
| Our DFT code | r2scan+rvv10 | 500 | Ba4Sn1W3O14 | 16.453 | 17 | −69047.46054 | 7.8207 10.9968 | −1.924 | 0.0039 |
| Our DFT code | r2scan+rvv10 | 500 | Ba4Sn1W3O14 | 16.468 | 17 | −69047.46073 | 7.8052 10.9834 | −1.947 | 0.0067 |
| Our DFT code | r2scan+rvv10 | 500 | Ba4Sn1W3O14 | 15.803 | 17 | −69047.90744 | 8.5890 11.0473 | −3.282 | 0.0057 |
| Our DFT code | r2scan+rvv10 | 500 | Ba4Sn1W3O14 | 15.790 | 17 | −69047.90757 | 8.6038 11.0587 | −3.219 | 0.0039 |
| Our DFT code | r2scan+rvv10 | 500 | Ba4Sn1W3O14 | 16.004 | 17 | −69047.55820 | 8.3914 11.2549 | −2.010 | 0.0111 |
| Our DFT code | r2scan+rvv10 | 500 | Ba4Sn1W3O14 | 16.132 | 17 | −69047.57110 | 8.1717 11.1982 | −1.926 | 0.0120 |
| Our DFT code | r2scan+rvv10 | 500 | Ba4Sn1W3O14 | 16.289 | 17 | −69047.57695 | 7.9706 11.0899 | −2.029 | 0.0086 |
| Our DFT code | r2scan+rvv10 | 500 | Ba4Sn1W3O14 | 16.311 | 17 | −69047.57738 | 7.9446 11.0709 | −2.040 | 0.0050 |
| Our DFT code | r2scan+rvv10 | 500 | Ba4Sn1W3O14 | 16.301 | 17 | −69047.57742 | 7.9522 11.0758 | −2.004 | 0.0049 |
